# Phonons of F1-1 in DFT: Ca3Cr2Ga2O3F18

Calculated with VASP (r²SCAN+rVV10) and phonopy.

## The displacements

| Run | Atom | Displacement (Å) | Energy above the undisplaced cell (meV) | Restoring force over displacement (eV/Å²) | Electronic steps |
| --- | --- | --- | --- | --- | --- |
| 1 | O 1 | 0.0200 0.0000 −0.0000 | 1.40 | 6.779 | 8 |
| 2 | O 1 | 0.0020 0.0199 −0.0000 | 12.35 | 59.749 | 9 |
| 3 | O 1 | 0.0032 0.0065 0.0186 | 2.68 | 13.622 | 8 |
| 4 | O 2 | 0.0200 0.0000 −0.0000 | 1.51 | 7.513 | 8 |
| 5 | O 2 | 0.0020 0.0199 −0.0000 | 13.09 | 67.465 | 9 |
| 6 | O 2 | 0.0032 0.0065 0.0186 | 2.68 | 12.911 | 9 |
| 7 | O 3 | 0.0200 0.0000 −0.0000 | 6.54 | 31.359 | 8 |
| 8 | O 3 | 0.0020 0.0199 −0.0000 | 6.86 | 34.229 | 9 |
| 9 | O 3 | 0.0032 0.0065 0.0186 | 0.87 | 3.900 | 8 |
| 10 | O 4 | 0.0200 0.0000 −0.0000 | 1.15 | 5.071 | 9 |
| 11 | O 4 | 0.0020 0.0199 −0.0000 | 12.92 | 62.051 | 8 |
| 12 | O 4 | 0.0032 0.0065 0.0186 | 2.57 | 12.987 | 8 |
| 13 | O 5 | 0.0200 0.0000 −0.0000 | 1.13 | 5.840 | 9 |
| 14 | O 5 | 0.0020 0.0199 −0.0000 | 13.56 | 70.458 | 8 |
| 15 | O 5 | 0.0032 0.0065 0.0186 | 2.54 | 12.196 | 8 |
| 16 | O 6 | 0.0200 0.0000 −0.0000 | 6.08 | 31.768 | 9 |
| 17 | O 6 | 0.0020 0.0199 −0.0000 | 6.84 | 33.835 | 8 |
| 18 | O 6 | 0.0032 0.0065 0.0186 | 0.87 | 3.919 | 9 |
| 19 | F 7 | 0.0200 0.0000 −0.0000 | 1.16 | 5.370 | 9 |
| 20 | F 7 | 0.0020 0.0199 −0.0000 | 0.73 | 3.975 | 8 |
| 21 | F 7 | 0.0032 0.0065 0.0186 | 3.56 | 17.422 | 8 |
| 22 | F 8 | 0.0200 0.0000 −0.0000 | 1.51 | 7.247 | 9 |
| 23 | F 8 | 0.0020 0.0199 −0.0000 | 1.21 | 5.631 | 8 |
| 24 | F 8 | 0.0032 0.0065 0.0186 | 1.37 | 6.921 | 8 |
| 25 | F 9 | 0.0200 0.0000 −0.0000 | 2.60 | 12.916 | 8 |
| 26 | F 9 | 0.0020 0.0199 −0.0000 | 1.20 | 5.881 | 9 |
| 27 | F 9 | 0.0032 0.0065 0.0186 | 1.07 | 5.701 | 8 |
| 28 | F 10 | 0.0200 0.0000 −0.0000 | 0.83 | 9.076 | 9 |
| 29 | F 10 | 0.0020 0.0199 −0.0000 | 2.07 | 12.471 | 8 |
| 30 | F 10 | 0.0032 0.0065 0.0186 | 1.17 | 10.347 | 9 |
| 31 | F 11 | 0.0200 0.0000 −0.0000 | 2.55 | 8.837 | 8 |
| 32 | F 11 | 0.0020 0.0199 −0.0000 | 1.01 | 3.684 | 9 |
| 33 | F 11 | 0.0032 0.0065 0.0186 | 0.69 | 6.968 | 8 |
| 34 | F 12 | 0.0200 0.0000 −0.0000 | 1.14 | 5.157 | 9 |
| 35 | F 12 | 0.0020 0.0199 −0.0000 | 0.73 | 3.558 | 8 |
| 36 | F 12 | 0.0032 0.0065 0.0186 | 4.30 | 21.443 | 9 |
| 37 | F 13 | 0.0200 0.0000 −0.0000 | 1.57 | 7.683 | 8 |
| 38 | F 13 | 0.0020 0.0199 −0.0000 | 1.85 | 9.112 | 9 |
| 39 | F 13 | 0.0032 0.0065 0.0186 | 2.37 | 11.866 | 9 |
| 40 | F 14 | 0.0200 0.0000 −0.0000 | 1.08 | 5.305 | 8 |
| 41 | F 14 | 0.0020 0.0199 −0.0000 | 0.91 | 4.767 | 9 |
| 42 | F 14 | 0.0032 0.0065 0.0186 | 1.87 | 9.540 | 8 |
| 43 | F 15 | 0.0200 0.0000 −0.0000 | 1.86 | 9.354 | 8 |
| 44 | F 15 | 0.0020 0.0199 −0.0000 | 3.17 | 15.493 | 9 |
| 45 | F 15 | 0.0032 0.0065 0.0186 | 1.09 | 5.393 | 8 |
| 46 | F 16 | 0.0200 0.0000 −0.0000 | 1.83 | 9.587 | 8 |
| 47 | F 16 | 0.0020 0.0199 −0.0000 | 2.58 | 12.311 | 9 |
| 48 | F 16 | 0.0032 0.0065 0.0186 | 1.06 | 5.231 | 8 |
| 49 | F 17 | 0.0200 0.0000 −0.0000 | 1.04 | 5.295 | 8 |
| 50 | F 17 | 0.0020 0.0199 −0.0000 | 0.84 | 3.961 | 9 |
| 51 | F 17 | 0.0032 0.0065 0.0186 | 2.63 | 13.412 | 9 |
| 52 | F 18 | 0.0200 0.0000 −0.0000 | 1.88 | 8.816 | 9 |
| 53 | F 18 | 0.0020 0.0199 −0.0000 | 1.75 | 8.891 | 8 |
| 54 | F 18 | 0.0032 0.0065 0.0186 | 1.38 | 6.752 | 9 |
| 55 | F 19 | 0.0200 0.0000 −0.0000 | 1.62 | 7.991 | 8 |
| 56 | F 19 | 0.0020 0.0199 −0.0000 | 2.25 | 10.567 | 9 |
| 57 | F 19 | 0.0032 0.0065 0.0186 | 1.18 | 5.584 | 9 |
| 58 | F 20 | 0.0200 0.0000 −0.0000 | 0.64 | 8.258 | 9 |
| 59 | F 20 | 0.0020 0.0199 −0.0000 | 3.50 | 11.681 | 9 |
| 60 | F 20 | 0.0032 0.0065 0.0186 | 0.42 | 4.529 | 8 |
| 61 | F 21 | 0.0200 0.0000 −0.0000 | 1.77 | 8.289 | 9 |
| 62 | F 21 | 0.0020 0.0199 −0.0000 | 1.02 | 4.201 | 8 |
| 63 | F 21 | 0.0032 0.0065 0.0186 | 3.51 | 16.911 | 8 |
| 64 | F 22 | 0.0200 0.0000 −0.0000 | 2.22 | 11.191 | 8 |
| 65 | F 22 | 0.0020 0.0199 −0.0000 | 2.17 | 11.622 | 9 |
| 66 | F 22 | 0.0032 0.0065 0.0186 | 1.08 | 5.512 | 9 |
| 67 | F 23 | 0.0200 0.0000 −0.0000 | 1.90 | 9.882 | 8 |
| 68 | F 23 | 0.0020 0.0199 −0.0000 | 3.00 | 15.688 | 8 |
| 69 | F 23 | 0.0032 0.0065 0.0186 | 1.05 | 5.347 | 8 |
| 70 | F 24 | 0.0200 0.0000 −0.0000 | 1.23 | 5.897 | 9 |
| 71 | F 24 | 0.0020 0.0199 −0.0000 | 1.34 | 6.440 | 8 |
| 72 | F 24 | 0.0032 0.0065 0.0186 | 3.34 | 16.433 | 9 |
| 73 | F 25 | 0.0200 0.0000 −0.0000 | 1.14 | 5.373 | 9 |
| 74 | F 25 | 0.0020 0.0199 −0.0000 | 0.76 | 3.974 | 8 |
| 75 | F 25 | 0.0032 0.0065 0.0186 | 3.60 | 17.460 | 9 |
| 76 | F 26 | 0.0200 0.0000 −0.0000 | 0.99 | 7.286 | 9 |
| 77 | F 26 | 0.0020 0.0199 −0.0000 | 1.11 | 5.625 | 8 |
| 78 | F 26 | 0.0032 0.0065 0.0186 | 1.73 | 6.973 | 8 |
| 79 | F 27 | 0.0200 0.0000 −0.0000 | 2.69 | 12.821 | 9 |
| 80 | F 27 | 0.0020 0.0199 −0.0000 | 1.20 | 5.947 | 9 |
| 81 | F 27 | 0.0032 0.0065 0.0186 | 1.13 | 5.692 | 9 |
| 82 | F 28 | 0.0200 0.0000 −0.0000 | 1.88 | 9.017 | 9 |
| 83 | F 28 | 0.0020 0.0199 −0.0000 | 2.64 | 12.443 | 9 |
| 84 | F 28 | 0.0032 0.0065 0.0186 | 2.07 | 10.198 | 7 |
| 85 | F 29 | 0.0200 0.0000 −0.0000 | 1.62 | 8.773 | 8 |
| 86 | F 29 | 0.0020 0.0199 −0.0000 | 0.71 | 3.689 | 9 |
| 87 | F 29 | 0.0032 0.0065 0.0186 | 1.33 | 6.922 | 8 |
| 88 | F 30 | 0.0200 0.0000 −0.0000 | 1.12 | 5.151 | 8 |
| 89 | F 30 | 0.0020 0.0199 −0.0000 | 0.72 | 3.561 | 9 |
| 90 | F 30 | 0.0032 0.0065 0.0186 | 4.16 | 21.374 | 8 |
| 91 | F 31 | 0.0200 0.0000 −0.0000 | 2.27 | 7.726 | 8 |
| 92 | F 31 | 0.0020 0.0199 −0.0000 | 2.01 | 9.190 | 8 |
| 93 | F 31 | 0.0032 0.0065 0.0186 | 3.07 | 11.995 | 9 |
| 94 | F 32 | 0.0200 0.0000 −0.0000 | 1.09 | 5.298 | 9 |
| 95 | F 32 | 0.0020 0.0199 −0.0000 | 0.94 | 4.762 | 9 |
| 96 | F 32 | 0.0032 0.0065 0.0186 | 1.83 | 9.501 | 8 |
| 97 | F 33 | 0.0200 0.0000 −0.0000 | 1.92 | 9.294 | 8 |
| 98 | F 33 | 0.0020 0.0199 −0.0000 | 3.19 | 15.589 | 9 |
| 99 | F 33 | 0.0032 0.0065 0.0186 | 1.12 | 5.378 | 8 |
| 100 | F 34 | 0.0200 0.0000 −0.0000 | 2.64 | 9.630 | 9 |
| 101 | F 34 | 0.0020 0.0199 −0.0000 | 2.12 | 12.395 | 8 |
| 102 | F 34 | 0.0032 0.0065 0.0186 | 1.63 | 5.205 | 8 |
| 103 | F 35 | 0.0200 0.0000 −0.0000 | 1.06 | 5.295 | 9 |
| 104 | F 35 | 0.0020 0.0199 −0.0000 | 0.83 | 3.960 | 8 |
| 105 | F 35 | 0.0032 0.0065 0.0186 | 2.57 | 13.425 | 8 |
| 106 | F 36 | 0.0200 0.0000 −0.0000 | 1.88 | 8.839 | 8 |
| 107 | F 36 | 0.0020 0.0199 −0.0000 | 1.75 | 8.900 | 9 |
| 108 | F 36 | 0.0032 0.0065 0.0186 | 1.32 | 6.755 | 8 |
| 109 | F 37 | 0.0200 0.0000 −0.0000 | 1.66 | 8.049 | 9 |
| 110 | F 37 | 0.0020 0.0199 −0.0000 | 2.26 | 10.577 | 9 |
| 111 | F 37 | 0.0032 0.0065 0.0186 | 1.13 | 5.575 | 8 |
| 112 | F 38 | 0.0200 0.0000 −0.0000 | 1.58 | 8.150 | 8 |
| 113 | F 38 | 0.0020 0.0199 −0.0000 | 2.22 | 11.405 | 8 |
| 114 | F 38 | 0.0032 0.0065 0.0186 | 0.91 | 4.559 | 8 |
| 115 | F 39 | 0.0200 0.0000 −0.0000 | 1.78 | 8.267 | 8 |
| 116 | F 39 | 0.0020 0.0199 −0.0000 | 1.03 | 4.182 | 8 |
| 117 | F 39 | 0.0032 0.0065 0.0186 | 3.53 | 16.935 | 8 |
| 118 | F 40 | 0.0200 0.0000 −0.0000 | 2.25 | 11.191 | 9 |
| 119 | F 40 | 0.0020 0.0199 −0.0000 | 2.15 | 11.627 | 9 |
| 120 | F 40 | 0.0032 0.0065 0.0186 | 1.05 | 5.521 | 8 |
| 121 | F 41 | 0.0200 0.0000 −0.0000 | 1.97 | 9.875 | 9 |
| 122 | F 41 | 0.0020 0.0199 −0.0000 | 3.09 | 15.723 | 9 |
| 123 | F 41 | 0.0032 0.0065 0.0186 | 1.12 | 5.348 | 8 |
| 124 | F 42 | 0.0200 0.0000 −0.0000 | 1.30 | 5.925 | 9 |
| 125 | F 42 | 0.0020 0.0199 −0.0000 | 1.39 | 6.405 | 8 |
| 126 | F 42 | 0.0032 0.0065 0.0186 | 3.44 | 16.462 | 7 |
| 127 | Ca 43 | 0.0200 0.0000 −0.0000 | 1.45 | 7.660 | 9 |
| 128 | Ca 43 | 0.0020 0.0199 −0.0000 | 1.89 | 8.985 | 8 |
| 129 | Ca 43 | 0.0032 0.0065 0.0186 | 1.98 | 9.647 | 8 |
| 130 | Ca 44 | 0.0200 0.0000 −0.0000 | 1.48 | 7.684 | 8 |
| 131 | Ca 44 | 0.0020 0.0199 −0.0000 | 1.53 | 7.685 | 9 |
| 132 | Ca 44 | 0.0032 0.0065 0.0186 | 2.14 | 10.763 | 8 |
| 133 | Ca 45 | 0.0200 0.0000 −0.0000 | 1.28 | 6.859 | 9 |
| 134 | Ca 45 | 0.0020 0.0199 −0.0000 | 2.58 | 12.300 | 9 |
| 135 | Ca 45 | 0.0032 0.0065 0.0186 | 1.63 | 8.305 | 9 |
| 136 | Ca 46 | 0.0200 0.0000 −0.0000 | 1.54 | 7.707 | 8 |
| 137 | Ca 46 | 0.0020 0.0199 −0.0000 | 1.86 | 9.005 | 8 |
| 138 | Ca 46 | 0.0032 0.0065 0.0186 | 2.08 | 9.721 | 8 |
| 139 | Ca 47 | 0.0200 0.0000 −0.0000 | 1.61 | 7.699 | 8 |
| 140 | Ca 47 | 0.0020 0.0199 −0.0000 | 1.51 | 7.685 | 8 |
| 141 | Ca 47 | 0.0032 0.0065 0.0186 | 2.21 | 10.751 | 9 |
| 142 | Ca 48 | 0.0200 0.0000 −0.0000 | 1.42 | 6.843 | 9 |
| 143 | Ca 48 | 0.0020 0.0199 −0.0000 | 2.50 | 12.242 | 9 |
| 144 | Ca 48 | 0.0032 0.0065 0.0186 | 1.70 | 8.261 | 8 |
| 145 | Cr 49 | 0.0200 0.0000 −0.0000 | 5.56 | 25.457 | 8 |
| 146 | Cr 49 | 0.0020 0.0199 −0.0000 | 5.39 | 32.022 | 8 |
| 147 | Cr 49 | 0.0032 0.0065 0.0186 | 6.01 | 28.567 | 9 |
| 148 | Cr 50 | 0.0200 0.0000 −0.0000 | 10.48 | 54.102 | 8 |
| 149 | Cr 50 | 0.0020 0.0199 −0.0000 | 11.79 | 59.696 | 8 |
| 150 | Cr 50 | 0.0032 0.0065 0.0186 | 8.58 | 43.739 | 9 |
| 151 | Cr 51 | 0.0200 0.0000 −0.0000 | 5.15 | 25.258 | 9 |
| 152 | Cr 51 | 0.0020 0.0199 −0.0000 | 6.33 | 31.494 | 9 |
| 153 | Cr 51 | 0.0032 0.0065 0.0186 | 5.61 | 28.289 | 7 |
| 154 | Cr 52 | 0.0200 0.0000 −0.0000 | 10.98 | 54.391 | 9 |
| 155 | Cr 52 | 0.0020 0.0199 −0.0000 | 11.66 | 59.380 | 9 |
| 156 | Cr 52 | 0.0032 0.0065 0.0186 | 8.71 | 43.765 | 8 |
| 157 | Ga 53 | 0.0200 0.0000 −0.0000 | 4.31 | 21.828 | 9 |
| 158 | Ga 53 | 0.0020 0.0199 −0.0000 | 4.16 | 20.315 | 9 |
| 159 | Ga 53 | 0.0032 0.0065 0.0186 | 5.66 | 29.213 | 8 |
| 160 | Ga 54 | 0.0200 0.0000 −0.0000 | 4.70 | 23.984 | 8 |
| 161 | Ga 54 | 0.0020 0.0199 −0.0000 | 4.48 | 22.479 | 9 |
| 162 | Ga 54 | 0.0032 0.0065 0.0186 | 4.75 | 22.775 | 8 |
| 163 | Ga 55 | 0.0200 0.0000 −0.0000 | 4.23 | 21.880 | 8 |
| 164 | Ga 55 | 0.0020 0.0199 −0.0000 | 4.01 | 20.454 | 8 |
| 165 | Ga 55 | 0.0032 0.0065 0.0186 | 5.85 | 29.420 | 8 |
| 166 | Ga 56 | 0.0200 0.0000 −0.0000 | 4.77 | 24.516 | 8 |
| 167 | Ga 56 | 0.0020 0.0199 −0.0000 | 4.55 | 22.406 | 9 |
| 168 | Ga 56 | 0.0032 0.0065 0.0186 | 4.61 | 23.029 | 7 |
| 169 | O 1 | −0.0200 −0.0000 0.0000 | 1.44 | 7.525 | 8 |
| 170 | O 1 | −0.0020 −0.0199 0.0000 | 13.10 | 67.654 | 8 |
| 171 | O 1 | −0.0032 −0.0065 −0.0186 | 2.70 | 13.164 | 9 |
| 172 | O 2 | −0.0200 −0.0000 0.0000 | 1.34 | 6.775 | 8 |
| 173 | O 2 | −0.0020 −0.0199 0.0000 | 12.32 | 59.594 | 9 |
| 174 | O 2 | −0.0032 −0.0065 −0.0186 | 2.63 | 13.418 | 9 |
| 175 | O 3 | −0.0200 −0.0000 0.0000 | 5.69 | 29.685 | 9 |
| 176 | O 3 | −0.0020 −0.0199 0.0000 | 6.43 | 32.090 | 9 |
| 177 | O 3 | −0.0032 −0.0065 −0.0186 | 0.71 | 4.063 | 8 |
| 178 | O 4 | −0.0200 −0.0000 0.0000 | 1.07 | 5.852 | 9 |
| 179 | O 4 | −0.0020 −0.0199 0.0000 | 13.60 | 70.609 | 9 |
| 180 | O 4 | −0.0032 −0.0065 −0.0186 | 2.51 | 12.423 | 8 |
| 181 | O 5 | −0.0200 −0.0000 0.0000 | 1.10 | 5.145 | 9 |
| 182 | O 5 | −0.0020 −0.0199 0.0000 | 12.89 | 61.910 | 8 |
| 183 | O 5 | −0.0032 −0.0065 −0.0186 | 2.44 | 12.773 | 8 |
| 184 | O 6 | −0.0200 −0.0000 0.0000 | 6.30 | 30.022 | 9 |
| 185 | O 6 | −0.0020 −0.0199 0.0000 | 6.27 | 31.761 | 8 |
| 186 | O 6 | −0.0032 −0.0065 −0.0186 | 0.75 | 4.075 | 8 |
| 187 | F 7 | −0.0200 −0.0000 0.0000 | 0.99 | 5.332 | 8 |
| 188 | F 7 | −0.0020 −0.0199 0.0000 | 0.88 | 4.055 | 9 |
| 189 | F 7 | −0.0032 −0.0065 −0.0186 | 3.18 | 16.245 | 9 |
| 190 | F 8 | −0.0200 −0.0000 0.0000 | 1.45 | 7.495 | 8 |
| 191 | F 8 | −0.0020 −0.0199 0.0000 | 1.00 | 5.485 | 8 |
| 192 | F 8 | −0.0032 −0.0065 −0.0186 | 1.40 | 6.859 | 9 |
| 193 | F 9 | −0.0200 −0.0000 0.0000 | 2.78 | 13.964 | 9 |
| 194 | F 9 | −0.0020 −0.0199 0.0000 | 1.20 | 5.954 | 9 |
| 195 | F 9 | −0.0032 −0.0065 −0.0186 | 1.25 | 5.809 | 9 |
| 196 | F 10 | −0.0200 −0.0000 0.0000 | 2.80 | 8.963 | 8 |
| 197 | F 10 | −0.0020 −0.0199 0.0000 | 2.87 | 12.151 | 9 |
| 198 | F 10 | −0.0032 −0.0065 −0.0186 | 3.11 | 10.906 | 9 |
| 199 | F 11 | −0.0200 −0.0000 0.0000 | 0.95 | 8.593 | 9 |
| 200 | F 11 | −0.0020 −0.0199 0.0000 | 0.50 | 3.706 | 9 |
| 201 | F 11 | −0.0032 −0.0065 −0.0186 | 2.13 | 7.064 | 9 |
| 202 | F 12 | −0.0200 −0.0000 0.0000 | 0.88 | 4.875 | 8 |
| 203 | F 12 | −0.0020 −0.0199 0.0000 | 0.70 | 3.524 | 9 |
| 204 | F 12 | −0.0032 −0.0065 −0.0186 | 3.92 | 19.596 | 8 |
| 205 | F 13 | −0.0200 −0.0000 0.0000 | 1.50 | 7.603 | 9 |
| 206 | F 13 | −0.0020 −0.0199 0.0000 | 1.76 | 8.907 | 8 |
| 207 | F 13 | −0.0032 −0.0065 −0.0186 | 2.26 | 11.276 | 8 |
| 208 | F 14 | −0.0200 −0.0000 0.0000 | 1.07 | 5.366 | 9 |
| 209 | F 14 | −0.0020 −0.0199 0.0000 | 1.06 | 4.923 | 9 |
| 210 | F 14 | −0.0032 −0.0065 −0.0186 | 2.09 | 10.143 | 9 |
| 211 | F 15 | −0.0200 −0.0000 0.0000 | 1.84 | 9.177 | 8 |
| 212 | F 15 | −0.0020 −0.0199 0.0000 | 3.24 | 16.406 | 9 |
| 213 | F 15 | −0.0032 −0.0065 −0.0186 | 1.07 | 5.330 | 9 |
| 214 | F 16 | −0.0200 −0.0000 0.0000 | 2.05 | 9.716 | 9 |
| 215 | F 16 | −0.0020 −0.0199 0.0000 | 2.40 | 12.460 | 8 |
| 216 | F 16 | −0.0032 −0.0065 −0.0186 | 1.06 | 5.300 | 9 |
| 217 | F 17 | −0.0200 −0.0000 0.0000 | 1.02 | 5.080 | 8 |
| 218 | F 17 | −0.0020 −0.0199 0.0000 | 0.80 | 4.052 | 9 |
| 219 | F 17 | −0.0032 −0.0065 −0.0186 | 2.97 | 14.559 | 8 |
| 220 | F 18 | −0.0200 −0.0000 0.0000 | 1.61 | 8.565 | 8 |
| 221 | F 18 | −0.0020 −0.0199 0.0000 | 1.83 | 9.037 | 8 |
| 222 | F 18 | −0.0032 −0.0065 −0.0186 | 1.32 | 6.669 | 8 |
| 223 | F 19 | −0.0200 −0.0000 0.0000 | 1.62 | 8.168 | 9 |
| 224 | F 19 | −0.0020 −0.0199 0.0000 | 1.91 | 10.068 | 8 |
| 225 | F 19 | −0.0032 −0.0065 −0.0186 | 1.05 | 5.473 | 9 |
| 226 | F 20 | −0.0200 −0.0000 0.0000 | 2.72 | 8.431 | 9 |
| 227 | F 20 | −0.0020 −0.0199 0.0000 | 1.09 | 11.173 | 8 |
| 228 | F 20 | −0.0032 −0.0065 −0.0186 | 1.38 | 4.540 | 8 |
| 229 | F 21 | −0.0200 −0.0000 0.0000 | 1.58 | 8.472 | 8 |
| 230 | F 21 | −0.0020 −0.0199 0.0000 | 0.66 | 4.237 | 8 |
| 231 | F 21 | −0.0032 −0.0065 −0.0186 | 2.95 | 15.575 | 8 |
| 232 | F 22 | −0.0200 −0.0000 0.0000 | 2.26 | 11.193 | 8 |
| 233 | F 22 | −0.0020 −0.0199 0.0000 | 2.62 | 12.220 | 8 |
| 234 | F 22 | −0.0032 −0.0065 −0.0186 | 1.13 | 5.472 | 8 |
| 235 | F 23 | −0.0200 −0.0000 0.0000 | 2.12 | 10.133 | 9 |
| 236 | F 23 | −0.0020 −0.0199 0.0000 | 3.44 | 16.466 | 9 |
| 237 | F 23 | −0.0032 −0.0065 −0.0186 | 1.07 | 5.275 | 8 |
| 238 | F 24 | −0.0200 −0.0000 0.0000 | 1.13 | 5.865 | 8 |
| 239 | F 24 | −0.0020 −0.0199 0.0000 | 1.26 | 6.513 | 9 |
| 240 | F 24 | −0.0032 −0.0065 −0.0186 | 3.54 | 17.831 | 9 |
| 241 | F 25 | −0.0200 −0.0000 0.0000 | 1.01 | 5.333 | 8 |
| 242 | F 25 | −0.0020 −0.0199 0.0000 | 0.82 | 4.064 | 8 |
| 243 | F 25 | −0.0032 −0.0065 −0.0186 | 3.18 | 16.274 | 9 |
| 244 | F 26 | −0.0200 −0.0000 0.0000 | 2.00 | 7.524 | 9 |
| 245 | F 26 | −0.0020 −0.0199 0.0000 | 1.12 | 5.482 | 9 |
| 246 | F 26 | −0.0032 −0.0065 −0.0186 | 1.04 | 6.909 | 8 |
| 247 | F 27 | −0.0200 −0.0000 0.0000 | 2.65 | 13.874 | 8 |
| 248 | F 27 | −0.0020 −0.0199 0.0000 | 1.19 | 6.000 | 8 |
| 249 | F 27 | −0.0032 −0.0065 −0.0186 | 1.20 | 5.801 | 9 |
| 250 | F 28 | −0.0200 −0.0000 0.0000 | 1.73 | 8.952 | 8 |
| 251 | F 28 | −0.0020 −0.0199 0.0000 | 2.28 | 12.111 | 8 |
| 252 | F 28 | −0.0032 −0.0065 −0.0186 | 2.12 | 10.751 | 8 |
| 253 | F 29 | −0.0200 −0.0000 0.0000 | 1.85 | 8.499 | 9 |
| 254 | F 29 | −0.0020 −0.0199 0.0000 | 0.79 | 3.724 | 8 |
| 255 | F 29 | −0.0032 −0.0065 −0.0186 | 1.47 | 7.005 | 9 |
| 256 | F 30 | −0.0200 −0.0000 0.0000 | 0.88 | 4.879 | 8 |
| 257 | F 30 | −0.0020 −0.0199 0.0000 | 0.71 | 3.534 | 8 |
| 258 | F 30 | −0.0032 −0.0065 −0.0186 | 4.03 | 19.542 | 9 |
| 259 | F 31 | −0.0200 −0.0000 0.0000 | 0.79 | 7.620 | 8 |
| 260 | F 31 | −0.0020 −0.0199 0.0000 | 1.64 | 9.007 | 9 |
| 261 | F 31 | −0.0032 −0.0065 −0.0186 | 1.63 | 11.385 | 9 |
| 262 | F 32 | −0.0200 −0.0000 0.0000 | 1.05 | 5.360 | 8 |
| 263 | F 32 | −0.0020 −0.0199 0.0000 | 1.01 | 4.922 | 8 |
| 264 | F 32 | −0.0032 −0.0065 −0.0186 | 2.09 | 10.093 | 8 |
| 265 | F 33 | −0.0200 −0.0000 0.0000 | 1.77 | 9.130 | 8 |
| 266 | F 33 | −0.0020 −0.0199 0.0000 | 3.26 | 16.503 | 9 |
| 267 | F 33 | −0.0032 −0.0065 −0.0186 | 1.04 | 5.326 | 9 |
| 268 | F 34 | −0.0200 −0.0000 0.0000 | 1.29 | 9.815 | 9 |
| 269 | F 34 | −0.0020 −0.0199 0.0000 | 2.87 | 12.524 | 8 |
| 270 | F 34 | −0.0032 −0.0065 −0.0186 | 0.46 | 5.265 | 8 |
| 271 | F 35 | −0.0200 −0.0000 0.0000 | 1.05 | 5.077 | 9 |
| 272 | F 35 | −0.0020 −0.0199 0.0000 | 0.79 | 4.058 | 9 |
| 273 | F 35 | −0.0032 −0.0065 −0.0186 | 3.01 | 14.569 | 8 |
| 274 | F 36 | −0.0200 −0.0000 0.0000 | 1.62 | 8.579 | 9 |
| 275 | F 36 | −0.0020 −0.0199 0.0000 | 1.88 | 9.053 | 9 |
| 276 | F 36 | −0.0032 −0.0065 −0.0186 | 1.37 | 6.669 | 9 |
| 277 | F 37 | −0.0200 −0.0000 0.0000 | 1.61 | 8.230 | 8 |
| 278 | F 37 | −0.0020 −0.0199 0.0000 | 1.91 | 10.092 | 9 |
| 279 | F 37 | −0.0032 −0.0065 −0.0186 | 1.09 | 5.471 | 9 |
| 280 | F 38 | −0.0200 −0.0000 0.0000 | 1.71 | 8.346 | 8 |
| 281 | F 38 | −0.0020 −0.0199 0.0000 | 2.26 | 10.912 | 9 |
| 282 | F 38 | −0.0032 −0.0065 −0.0186 | 0.92 | 4.563 | 9 |
| 283 | F 39 | −0.0200 −0.0000 0.0000 | 1.58 | 8.490 | 8 |
| 284 | F 39 | −0.0020 −0.0199 0.0000 | 0.67 | 4.266 | 9 |
| 285 | F 39 | −0.0032 −0.0065 −0.0186 | 2.97 | 15.635 | 8 |
| 286 | F 40 | −0.0200 −0.0000 0.0000 | 2.25 | 11.178 | 8 |
| 287 | F 40 | −0.0020 −0.0199 0.0000 | 2.64 | 12.212 | 8 |
| 288 | F 40 | −0.0032 −0.0065 −0.0186 | 1.15 | 5.475 | 8 |
| 289 | F 41 | −0.0200 −0.0000 0.0000 | 2.07 | 10.133 | 9 |
| 290 | F 41 | −0.0020 −0.0199 0.0000 | 3.37 | 16.507 | 8 |
| 291 | F 41 | −0.0032 −0.0065 −0.0186 | 1.01 | 5.279 | 8 |
| 292 | F 42 | −0.0200 −0.0000 0.0000 | 1.08 | 5.886 | 9 |
| 293 | F 42 | −0.0020 −0.0199 0.0000 | 1.20 | 6.481 | 9 |
| 295 | Ca 43 | −0.0200 −0.0000 0.0000 | 1.64 | 7.762 | 8 |
| 296 | Ca 43 | −0.0020 −0.0199 0.0000 | 1.74 | 9.064 | 9 |
| 297 | Ca 43 | −0.0032 −0.0065 −0.0186 | 1.86 | 9.474 | 9 |
| 298 | Ca 44 | −0.0200 −0.0000 0.0000 | 1.58 | 7.540 | 9 |
| 299 | Ca 44 | −0.0020 −0.0199 0.0000 | 1.55 | 7.569 | 9 |
| 300 | Ca 44 | −0.0032 −0.0065 −0.0186 | 2.14 | 10.653 | 8 |
| 301 | Ca 45 | −0.0200 −0.0000 0.0000 | 1.51 | 7.055 | 8 |
| 302 | Ca 45 | −0.0020 −0.0199 0.0000 | 2.36 | 12.271 | 9 |
| 303 | Ca 45 | −0.0032 −0.0065 −0.0186 | 1.75 | 8.452 | 9 |
| 304 | Ca 46 | −0.0200 −0.0000 0.0000 | 1.55 | 7.809 | 8 |
| 305 | Ca 46 | −0.0020 −0.0199 0.0000 | 1.75 | 9.086 | 8 |
| 306 | Ca 46 | −0.0032 −0.0065 −0.0186 | 1.76 | 9.546 | 8 |
| 307 | Ca 47 | −0.0200 −0.0000 0.0000 | 1.43 | 7.549 | 8 |
| 308 | Ca 47 | −0.0020 −0.0199 0.0000 | 1.55 | 7.569 | 9 |
| 309 | Ca 47 | −0.0032 −0.0065 −0.0186 | 2.10 | 10.639 | 9 |
| 310 | Ca 48 | −0.0200 −0.0000 0.0000 | 1.39 | 7.040 | 9 |
| 311 | Ca 48 | −0.0020 −0.0199 0.0000 | 2.39 | 12.217 | 8 |
| 312 | Ca 48 | −0.0032 −0.0065 −0.0186 | 1.65 | 8.413 | 9 |
| 313 | Cr 49 | −0.0200 −0.0000 0.0000 | 4.72 | 25.744 | 8 |
| 314 | Cr 49 | −0.0020 −0.0199 0.0000 | 7.47 | 32.172 | 9 |
| 315 | Cr 49 | −0.0032 −0.0065 −0.0186 | 5.48 | 28.755 | 9 |
| 316 | Cr 50 | −0.0200 −0.0000 0.0000 | 11.38 | 55.221 | 8 |
| 317 | Cr 50 | −0.0020 −0.0199 0.0000 | 12.28 | 60.726 | 8 |
| 318 | Cr 50 | −0.0032 −0.0065 −0.0186 | 8.91 | 43.754 | 8 |
| 319 | Cr 51 | −0.0200 −0.0000 0.0000 | 5.05 | 25.359 | 9 |
| 320 | Cr 51 | −0.0020 −0.0199 0.0000 | 6.33 | 31.643 | 8 |
| 321 | Cr 51 | −0.0032 −0.0065 −0.0186 | 5.74 | 28.478 | 8 |
| 322 | Cr 52 | −0.0200 −0.0000 0.0000 | 11.05 | 55.546 | 9 |
| 323 | Cr 52 | −0.0020 −0.0199 0.0000 | 12.30 | 60.318 | 9 |
| 324 | Cr 52 | −0.0032 −0.0065 −0.0186 | 8.77 | 43.761 | 8 |
| 325 | Ga 53 | −0.0200 −0.0000 0.0000 | 5.11 | 23.797 | 9 |
| 326 | Ga 53 | −0.0020 −0.0199 0.0000 | 3.82 | 18.822 | 8 |
| 327 | Ga 53 | −0.0032 −0.0065 −0.0186 | 5.62 | 27.791 | 8 |
| 328 | Ga 54 | −0.0200 −0.0000 0.0000 | 4.57 | 23.421 | 9 |
| 329 | Ga 54 | −0.0020 −0.0199 0.0000 | 4.70 | 23.713 | 8 |
| 330 | Ga 54 | −0.0032 −0.0065 −0.0186 | 5.32 | 26.085 | 8 |
| 331 | Ga 55 | −0.0200 −0.0000 0.0000 | 5.22 | 23.882 | 9 |
| 332 | Ga 55 | −0.0020 −0.0199 0.0000 | 4.05 | 18.916 | 9 |
| 333 | Ga 55 | −0.0032 −0.0065 −0.0186 | 5.49 | 27.651 | 8 |
| 334 | Ga 56 | −0.0200 −0.0000 0.0000 | 4.49 | 22.920 | 8 |
| 335 | Ga 56 | −0.0020 −0.0199 0.0000 | 4.83 | 24.071 | 8 |
| 336 | Ga 56 | −0.0032 −0.0065 −0.0186 | 5.44 | 25.838 | 8 |

## The run that the report quotes

```
DAV:   3    -0.486873404411E+03    0.50268E-03   -0.37593E-05  8850   0.231E-02    0.196E-02
DAV:   4    -0.486873378864E+03    0.25546E-04   -0.63658E-06  7650   0.175E-02    0.142E-02
DAV:   5    -0.486873411488E+03   -0.32624E-04   -0.30801E-06  7035   0.155E-02    0.180E-02
DAV:   6    -0.486873378698E+03    0.32791E-04   -0.20942E-06  7035   0.123E-02    0.363E-03
DAV:   7    -0.486873402091E+03   -0.23393E-04   -0.16345E-06  6960   0.106E-02    0.137E-02
DAV:   8    -0.486873382003E+03    0.20088E-04   -0.13916E-06  6810   0.953E-03    0.426E-03
DAV:   9    -0.486873377243E+03    0.47594E-05   -0.11716E-06  6765   0.909E-03
   1 F= -.48687338E+03 E0= -.48687338E+03  d E =-.250991E-20  mag=    -4.0000
```

```
  FREE ENERGIE OF THE ION-ELECTRON SYSTEM (eV)
  ---------------------------------------------------
  free  energy   TOTEN  =      -486.87337724 eV

  energy  without entropy=     -486.87337724  energy(sigma->0) =     -486.87337724
 POSITION                                       TOTAL-FORCE (eV/Angst)
 -----------------------------------------------------------------------------------
      4.95504      8.80260      9.83733        -0.001336     -0.007433      0.003940
      5.31369      7.66552      9.64310        -0.001827      0.006518     -0.005227
      7.63486      5.55208      8.63465        -0.014755     -0.000954     -0.001265
      7.57820      6.74267      3.95507        -0.409919      1.446491      0.215217
      7.89184      5.60716      3.78945         0.403420     -1.441869     -0.220399
      3.02968      3.50819      2.76960         0.013511     -0.006737     -0.002423
      2.75078      4.62066     10.91575        -0.002186      0.000558     -0.003104
      3.17532     10.97943     10.32271        -0.000982     -0.003395      0.002244
      3.06809      5.58012      8.28342         0.000487     -0.000740      0.003956
      5.62231     10.04166      7.09809         0.052192      0.017715      0.036181
      3.33409      8.61741      7.42514        -0.039307     -0.009778      0.047079
      1.73000      6.46036      6.48724        -0.005493     -0.002108     -0.005189
      8.19642      9.67826     10.77076        -0.000813     -0.000825      0.001124
      3.07082     11.59410      7.62806        -0.001511      0.002719      0.000408
      7.79939      8.10617      7.99118         0.000706     -0.002151     -0.000243
      8.25254     12.38282     11.17783         0.002507     -0.002612      0.000802
      7.29237     11.28395      8.55929        -0.000771      0.000511      0.002251
      4.73937      3.85738      7.28178        -0.002923     -0.000481     -0.001151
      8.31832     10.31972      6.35922        -0.001296     -0.002188     -0.000186
      5.45641      7.25151      6.60293         0.050779     -0.063557      0.039427
      5.38201      4.60341      9.98881        -0.001349     -0.003043     -0.002004
      7.31584      3.76651      6.43252         0.000155      0.004776     -0.001452
      7.26685      6.11717     11.25575         0.001295      0.003711     -0.001486
      2.14928      7.42137      9.73160        -0.002230     -0.001938      0.001205
      5.34787      2.57443      5.04687        -0.001628     -0.000561     -0.002951
      5.77186      8.93255      4.45570         0.026058     -0.003395     -0.022700
      5.65805      3.52867      2.41692        -0.004763      0.000593      0.001636
      1.03172      7.98945      1.23624        -0.001174     -0.006158      0.003996
      5.92452      6.57406      1.56147         0.007601      0.000026      0.002000
      4.32472      4.41694      0.62175        -0.004909      0.000124      0.002717
      3.60717      7.62228      4.90761        -0.036881     -0.006575     -0.028364
      5.66682      9.55050      1.75827        -0.001495      0.001064      0.001531
      3.20695      6.05753      2.13191        -0.003699      0.000269     -0.001433
      3.66479     10.32900      5.32023        -0.036161      0.023722     -0.032251
      2.69754      9.23569      2.69687        -0.000269     -0.000835      0.004006
      7.33383      1.81312      1.41409        -0.003601      0.000158     -0.000261
      3.72264      8.27088      0.49534        -0.001509     -0.003375      0.001382
      0.85908      5.20072      0.74517         0.001945      0.003550     -0.001686
      7.98129      2.55320      4.12219        -0.002324     -0.005978     -0.000863
      2.71909      1.71776      0.56874         0.000517      0.004715     -0.001596
      2.67305      4.06222      5.39399         0.000026      0.000882     -0.001824
      4.74733      5.37156      3.86684        -0.003693     -0.003469     -0.001902
      9.08499      9.89056      8.66907         0.005059     -0.004789     -0.003235
      3.65151      3.47428      9.25465         0.002733      0.000529     -0.000579
      3.97731      5.66167      6.07628         0.005655     -0.006691      0.004641
      4.49015      7.84222      2.80609         0.001415     -0.001453     -0.006622
      6.25013      1.42605      3.38802        -0.003153      0.000897     -0.001050
      6.57182      3.61800      0.21029        -0.001067     -0.002395     -0.000765
      4.60633      8.81264      6.02746        -0.021373      0.053643     -0.029689
      8.69060      6.57273      8.23776         0.018736      0.007747      0.005495
      7.19723      6.77141      0.15972        -0.002980     -0.000781      0.000946
      4.09425      4.52108      2.37589        -0.003587      0.008908     -0.003194
      5.92212      2.48946      6.78938         0.012061     -0.002922      0.004109
      6.16873      4.72713     11.64341        -0.001125      0.000769     -0.000675
      1.32694      0.43867      0.92661         0.015837      0.007471     -0.005424
      1.57633      2.67069      5.78045        -0.000605      0.001123      0.004901
 -----------------------------------------------------------------------------------
    total drift:                               -0.013339      0.006508     -0.002150
```

## Frequencies at the wave vectors that the supercell holds, in THz

Further known sources of error: the phonons' missing dipole–dipole term.
